# A search for the voltage window for F2-1: ZrTa2In3F23

Its self-consistent runs, the preliminary ones and those for corrections included. Energies and band edges depend on the cutoff and k-points, and different programs and functionals share no zero
| Program | Functional | Cutoff (eV) | Cell | Å³/atom | k-points | Energy (eV) | Pressure (GPa) | Largest force (eV/Å) |
| --- | --- | --- | --- | --- | --- | --- | --- | --- |
| VASP | r2scan+rvv10 (spin) | 500 | In2F6 | 14.579 | 10 | −83.92895 |  | 0.0015 |
| VASP | r2scan+rvv10 | 600 | In2F6 | 13.988 | 6 | −83.92768 | −0.012 | 0.0068 |
| VASP | r2scan+rvv10 | 600 | In2F6 | 13.988 | 28 | −83.92786 | −0.014 | 0.0053 |
| VASP | r2scan+rvv10 (spin) | 500 | Ta4F20 | 15.264 | 8 | −342.43055 |  | 0.1129 |
| VASP | r2scan+rvv10 | 600 | Ta4F20 | 13.170 | 6 | −342.61876 | 0.038 | 0.0052 |
| VASP | r2scan+rvv10 | 600 | Ta4F20 | 13.170 | 24 | −342.61933 | 0.047 | 0.0048 |
| VASP | r2scan+rvv10 (spin) | 500 | Zr6In2F30 | 12.438 | 6 | −420.26617 |  | 0.0765 |
| VASP | r2scan+rvv10 | 600 | Zr6In2F30 | 12.275 | 4 | −420.28936 | −0.034 | 0.0046 |
| VASP | r2scan+rvv10 | 600 | Zr6In2F30 | 12.275 | 12 | −420.28766 | −0.033 | 0.0045 |
| VASP | r2scan+rvv10 (spin) | 500 | In4F12 | 11.541 | 10 | −167.97081 |  | 0.0857 |
| VASP | r2scan+rvv10 | 600 | In4F12 | 11.228 | 10 | −167.97014 | −0.034 | 0.0046 |
| VASP | r2scan+rvv10 | 600 | In4F12 | 11.228 | 30 | −167.97254 | 0.016 | 0.0064 |
| VASP | r2scan+rvv10 (spin) | 500 | F8In4 | 16.365 | 12 | −141.61849 |  | 0.0233 |
| VASP | r2scan+rvv10 | 600 | F8In4 | 15.885 | 7 | −141.59909 | 0.011 | 0.0083 |
| VASP | r2scan+rvv10 | 600 | F8In4 | 15.885 | 37 | −141.60597 | −0.010 | 0.0144 |
| VASP | r2scan+rvv10 (spin) | 500 | Ta1In1F6 | 16.075 | 22 | −114.89363 |  | 0.0565 |
| VASP | r2scan+rvv10 | 600 | Ta1In1F6 | 15.480 | 16 | −114.93849 | 0.051 | 0.0090 |
| VASP | r2scan+rvv10 | 600 | Ta1In1F6 | 15.480 | 92 | −114.93788 | 0.032 | 0.0103 |
| VASP | r2scan+rvv10 (spin) | 500 | Li1Ta1F6 | 13.454 | 10 | −99.67422 |  | 0.0071 |
| VASP | r2scan+rvv10 | 600 | Li1Ta1F6 | 12.359 | 6 | −99.70588 | −0.003 | 0.0034 |
| VASP | r2scan+rvv10 | 600 | Li1Ta1F6 | 12.359 | 40 | −99.70792 | 0.008 | 0.0032 |
